# Local structure and the atoms' vibrations: SrCuHg3Au2I12, polymorph S34

The nominal charges in SrCuHg3Au2I12 are Sr +2, Cu +2, Hg +2, Au +1 and I -1.

Local structure and the atoms' vibrations of polymorph S34: near contacts, from the learned potential's harmonic phonons
| Pair | Contacts in the primitive cell | Mean length (Å) | Static variance (Å²) | Thermal σ² at 20 K (Å²) | At 300 K | Range of lengths (Å) | Range of σ² at 300 K |
| --- | --- | --- | --- | --- | --- | --- | --- |
| Cu–I | 8 | 2.616 | 0.0002 | 0.0032 | 0.0118 | 2.602 to 2.642 | 0.0102 to 0.0147 |
| Sr–I | 14 | 3.344 | 0.0084 | 0.0033 | 0.0164 | 3.221 to 3.555 | 0.0104 to 0.0286 |
| Sr–Au from 3.85 Å | 2 | 3.862 | 0.0002 | 0.0050 | 0.0412 | 3.849 to 3.874 | 0.0407 to 0.0417 |
| Sr–Au from 4.71 Å | 1 | 4.713 | 0.0000 | 0.0043 | 0.0334 | 4.713 to 4.713 | 0.0334 to 0.0334 |
| Sr–Au from 5.11 Å | 1 | 5.106 | 0.0000 | 0.0046 | 0.0374 | 5.106 to 5.106 | 0.0374 to 0.0374 |
| Au–I | 10 | 2.601 | 0.0009 | 0.0012 | 0.0033 | 2.561 to 2.640 | 0.0031 to 0.0035 |
| Hg–I | 20 | 2.771 | 0.0057 | 0.0018 | 0.0079 | 2.618 to 2.869 | 0.0034 to 0.0133 |
| Au–Au | 2 | 2.984 | 0.0006 | 0.0032 | 0.0242 | 2.960 to 3.008 | 0.0186 to 0.0298 |
| Hg–Au | 1 | 2.966 | 0.0000 | 0.0036 | 0.0317 | 2.966 to 2.966 | 0.0317 to 0.0317 |

The atoms' vibrations in S34, where β is the reduced partition function ratio for a nominal isotope one unit heavier than the element's mean mass
| Element | Kinetic energy at 300 K (meV) | Mean force constant (N/m) | 1000 ln β per mass unit at 300 K | At 600 K |
| --- | --- | --- | --- | --- |
| Cu | 39.65 | 44 | 0.52 | 0.13 |
| Sr | 39.67 | 62 | 0.39 | 0.10 |
| I | 39.45 | 68 | 0.20 | 0.05 |
| Au | 39.56 | 124 | 0.15 | 0.04 |
| Hg | 39.27 | 80 | 0.10 | 0.02 |

Limits and warnings
The motion is harmonic, so the peaks are symmetric. These values have no error bar of their own.
In S34 51% of the rms force at 600 K isn't harmonic, so its values at that temperature and above are rough.
For Cu in S34 53% of the rms force isn't harmonic at 300 K, so that element's motion is rough from there.
No separate long-range electric term is added to the phonons, so the splitting of longitudinal from transverse optical modes is missing at Γ and rough near it.
Neutrons are strongly absorbed by natural Hg, and that absorption is left out.

Wall time and hardware
The phonons, the pair distributions and the neutron spectra together, in the learned potential, for S34 (38 atoms in the cell): 15 s on one H100 and 20 CPU cores, both shared with up to five other calculations.
